# Band alignment by G₀W₀ for F1-1: KRbTlP3O9

Its self-consistent runs, the preliminary ones and those for corrections included. Energies and band edges depend on the cutoff and k-points, and different programs and functionals share no zero. A gap that is reported also takes in k-points off these meshes
| Program | Functional | Cutoff (eV) | Cell | Å³/atom | k-points | Energy (eV) | Band edges on its mesh (eV) | Pressure (GPa) | Largest force (eV/Å) |
| --- | --- | --- | --- | --- | --- | --- | --- | --- | --- |
| Our DFT code | r2scan+rvv10 | 500 | Rb4K4Tl4P12O36 | 15.484 | 7 | −94700.73972 | 3.6280 8.7743 | 0.148 | 0.0890 |
| Our DFT code | r2scan+rvv10 | 500 | Rb4K4Tl4P12O36 | 15.484 | 26 | −94700.73978 | 3.6517 8.7805 | 0.148 | 0.0890 |
| Our DFT code | r2scan+rvv10 | 500 | Rb4K4Tl4P12O36 | 15.484 | 7 | −94700.73972 | 3.6280 8.7743 |  |  |
| Our DFT code | r2scan+rvv10 | 500 | O72Rb8Tl8P24K8 | 24.689 | 4 | −189398.12287 | 0.0342 4.5679 | −0.116 | 1.2790 |
| Our DFT code | r2scan+rvv10 | 500 | Rb4K4Tl4P12O36 | 15.484 | 10 | −94700.73976 | 3.6429 8.7961 | 0.148 | 0.0890 |
| Our DFT code | r2scan+rvv10 | 500 | O72Tl8P24K8Rb8 | 27.077 | 4 | −189387.80584 | 0.2485 0.2861 | −0.068 | 5.4295 |
| Our DFT code | r2scan+rvv10 | 500 | Rb4K4Tl4P12O36 | 15.484 | 10 | −94700.73978 | 3.6432 8.7761 | 0.148 | 0.0890 |
| Our DFT code | r2scan+rvv10 | 500 | O72Tl8P24K8Rb8 | 27.077 | 21 | −189387.89661 | 0.2085 0.3149 | −0.063 | 5.3796 |
| Our DFT code | r2scan+rvv10 | 500 | Rb4K4Tl4P12O36 | 15.484 | 141 | −94700.73977 | 3.6547 8.7770 | 0.148 | 0.0890 |
| Our DFT code | r2scan+rvv10 | 500 | O36Tl4P12K4Rb4 | 38.669 | 4 | −94691.47975 | −1.7080 0.8631 | −0.048 | 0.8339 |
| Our DFT code | r2scan+rvv10 | 500 | O36Tl4P12K4Rb4 | 38.669 | 4 | −94691.47975 | −1.7080 0.8631 | −0.047 | 0.8339 |
| Our DFT code | r2scan+rvv10 | 500 | O72Tl8P24K8Rb8 | 27.077 | 4 | −189392.22163 | 0.0776 2.6987 | 0.029 | 0.6198 |
| Our DFT code | r2scan+rvv10 | 500 | O72Tl8P24K8Rb8 | 27.077 | 4 | −189392.22163 | 0.0775 2.6987 | 0.029 | 0.6198 |
| Our DFT code | r2scan+rvv10 | 500 | Rb4K4Tl4P12O36 | 15.484 | 6 | −94700.73980 | 3.6482 8.8060 | 0.148 | 0.0890 |
| VASP | r2scan+rvv10 | 600 | Rb4K4Tl4P12O36 | 15.484 | 7 | −760.10626 |  | −0.098 | 0.0650 |

Further known sources of error: the limited number of empty bands.
